# Inelastic neutron scattering: Ce2Zn3Te4F6, polymorph S8

The nominal charges in Ce2Zn3Te4F6 are Ce +4, Zn +2, Te -2 and F -1.

Inelastic neutron scattering of polymorph S8: peaks of a powder's coherent one-phonon spectrum at 20 K, from the learned potential's phonons, averaged over Q from 2 to 10 1/Å
A peak is a bin, 0.71 meV wide, that stands over three combined standard errors above the dip between it and any higher one. The search starts after the first bin that lies wholly above 0.1 THz, and at most the ten highest are listed.
| Energy (meV) | THz | S (fm² per meV and atom) | Standard error of S over ten batches of directions |
| --- | --- | --- | --- |
| 6.7 | 1.63 | 0.1860 | ±0.0019 |
| 15.2 | 3.68 | 0.0628 | ±0.0006 |
| 17.4 | 4.20 | 0.0667 | ±0.0010 |
| 19.5 | 4.71 | 0.0744 | ±0.0012 |
| 20.9 | 5.05 | 0.0697 | ±0.0010 |
| 23.0 | 5.57 | 0.0755 | ±0.0009 |
| 25.9 | 6.25 | 0.0878 | ±0.0013 |
| 28.0 | 6.77 | 0.0786 | ±0.0016 |
| 30.1 | 7.28 | 0.0645 | ±0.0008 |
| 32.2 | 7.79 | 0.0628 | ±0.0010 |

Limits and warnings
The bars cover the sampling alone. Incoherent scattering, absorption, scattering by several phonons and the modes' widths are left out, as is which Q and E an instrument can reach.
For Zn in S8 47% of the rms force isn't harmonic at 600 K, so that element's motion is rough from there.
No separate long-range electric term is added to the phonons, so the splitting of longitudinal from transverse optical modes is missing at Γ and rough near it.
The potential has no spins, and magnetic scattering is left out.

Wall time and hardware
The phonons, the pair distributions and the neutron spectra together, in the learned potential, for S8 (60 atoms in the cell): 81 s on one H100 and 20 CPU cores, both shared with up to five other calculations.
